# A search under pressure: Ba5Eu2Se4O16

DFT here is VASP in r²SCAN+rVV10.

S51 at 5 GPa, as DFT relaxed it:
P1; a 6.195, b 6.197, c 11.810, α 76.5, β 77.0, γ 89.7
Ba 0.247 0.060 0.696
Ba 0.944 0.759 0.303
Ba 0.581 0.423 0.000
Ba 0.767 0.581 0.666
Ba 0.412 0.234 0.333
Eu 0.345 0.652 0.500
Eu 0.843 0.155 0.499
Se 0.659 0.998 0.850
Se 0.506 0.860 0.143
Se 0.144 0.492 0.857
Se 0.004 0.348 0.149
O 0.144 0.943 0.504
O 0.534 0.349 0.514
O 0.965 0.196 0.294
O 0.272 0.582 0.708
O 0.420 0.728 0.292
O 0.807 0.040 0.705
O 0.974 0.285 0.849
O 0.706 0.037 0.152
O 0.483 0.789 0.848
O 0.218 0.518 0.149
O 0.302 0.041 0.129
O 0.500 0.225 0.831
O 0.781 0.510 0.170
O 0.957 0.690 0.870
O 0.650 0.863 0.490
O 0.045 0.452 0.491
Ba has 8 or 9 O at 2.63–3.13 Å (uncounted ones from 3.18); Eu has 6 O at 2.19–2.33 Å; Se has 3 O at 1.69–1.72 Å.

VASP's OSZICAR for S51 at 5 GPa, and the stress from its OUTCAR, to which the script adds a correction for the finite basis (the Pulay stress):
       N       E                     dE             d eps       ncg     rms          rms(c)
DAV:   1    -0.425388274163E+03   -0.42539E+03   -0.48452E-04 21105   0.665E-02    0.588E-02
DAV:   2    -0.425388278500E+03   -0.43370E-05   -0.64125E-05 16620   0.333E-02    0.292E-02
DAV:   3    -0.425388278721E+03   -0.22089E-06   -0.69417E-06 12510   0.128E-02    0.216E-02
DAV:   4    -0.425388278916E+03   -0.19486E-06   -0.23143E-06 10380   0.958E-03    0.156E-02
DAV:   5    -0.425388279221E+03   -0.30539E-06   -0.21127E-06  9600   0.113E-02
   1 F= -.42538828E+03 E0= -.42538828E+03  d E =-.198031E-21  mag=    12.0000
  in kB      47.49768    47.70149    47.53456     0.00135    -0.06863    -0.04566
  external pressure =       47.58 kB  Pullay stress =        0.00 kB

S47 at 5 GPa, as DFT relaxed it:
C2; a 8.849, b 8.687, c 11.187, α 90.0, β 94.0, γ 90.0
Ba 4c 0.009 0.088 0.689
Ba 2a 0.000 0.604 0.000
Ba 4c 0.005 0.591 0.672
Eu 4c 0.750 0.338 0.499
Se 4c 0.249 0.361 0.858
Se 4c 0.244 0.349 0.152
O 4c 0.281 0.587 0.473
O 4c 0.718 0.361 0.292
O 4c 0.776 0.284 0.705
O 4c 0.064 0.834 0.847
O 4c 0.058 0.339 0.846
O 4c 0.738 0.550 0.111
O 4c 0.780 0.542 0.823
O 2b 0.000 0.382 0.500
O 2b 0.000 0.797 0.500
Ba has 7 or 8 O at 2.63–3.12 Å (uncounted ones from 3.16); Eu has 6 O at 2.21–2.35 Å; Se has 3 O at 1.68–1.72 Å.

VASP's OSZICAR for S47 at 5 GPa, and the stress from its OUTCAR, to which the script adds a correction for the finite basis (the Pulay stress):
       N       E                     dE             d eps       ncg     rms          rms(c)
DAV:   1     0.365597888946E+04    0.36560E+04   -0.90109E+04  7840   0.191E+03
DAV:   2     0.538675451187E+03   -0.31173E+04   -0.29601E+04 10328   0.776E+02
DAV:   3    -0.357852459393E+03   -0.89653E+03   -0.81180E+03 12360   0.353E+02
DAV:   4    -0.503652462651E+03   -0.14580E+03   -0.14131E+03 13440   0.179E+02
DAV:   5    -0.512490426501E+03   -0.88380E+01   -0.87011E+01 14416   0.531E+01
DAV:   6    -0.513021932117E+03   -0.53151E+00   -0.52787E+00 14816   0.131E+01    0.779E+01
DAV:   7    -0.430812183770E+03    0.82210E+02   -0.35743E+01 12792   0.289E+01    0.631E+01
DAV:   8    -0.424620952283E+03    0.61912E+01   -0.40746E+01 13424   0.267E+01    0.631E+01
DAV:   9    -0.425200163153E+03   -0.57921E+00   -0.68025E+00 13768   0.103E+01    0.510E+01
DAV:  10    -0.425410339509E+03   -0.21018E+00   -0.19498E+00 13064   0.114E+01    0.359E+01
DAV:  11    -0.425416224943E+03   -0.58854E-02   -0.19872E+00 12224   0.754E+00    0.128E+01
DAV:  12    -0.425351541854E+03    0.64683E-01   -0.86240E-01 12688   0.481E+00    0.977E+00
DAV:  13    -0.425331889074E+03    0.19653E-01   -0.33710E-01 14024   0.374E+00    0.725E+00
DAV:  14    -0.425344424953E+03   -0.12536E-01   -0.11060E-01 13384   0.230E+00    0.544E+00
DAV:  15    -0.425350410686E+03   -0.59857E-02   -0.44112E-02 14504   0.912E-01    0.279E+00
DAV:  16    -0.425345940243E+03    0.44704E-02   -0.27671E-02 13064   0.900E-01    0.308E+00
DAV:  17    -0.425344391656E+03    0.15486E-02   -0.19624E-02 13424   0.827E-01    0.324E+00
DAV:  18    -0.425345463759E+03   -0.10721E-02   -0.73798E-03 14400   0.432E-01    0.234E+00
DAV:  19    -0.425345912666E+03   -0.44891E-03   -0.31518E-03 15000   0.222E-01    0.179E+00
DAV:  20    -0.425346188185E+03   -0.27552E-03   -0.17976E-03 14368   0.187E-01    0.183E+00
DAV:  21    -0.425346442754E+03   -0.25457E-03   -0.12758E-03 14456   0.140E-01    0.113E+00
DAV:  22    -0.425346469184E+03   -0.26430E-04   -0.71550E-04 13184   0.140E-01    0.105E+00
DAV:  23    -0.425346475883E+03   -0.66984E-05   -0.51539E-04 13176   0.135E-01    0.584E-01
DAV:  24    -0.425346505469E+03   -0.29587E-04   -0.18870E-04 10912   0.638E-02    0.502E-01
DAV:  25    -0.425346516169E+03   -0.10700E-04   -0.12663E-04  9352   0.618E-02    0.444E-01
DAV:  26    -0.425346524379E+03   -0.82100E-05   -0.55694E-05  8768   0.523E-02    0.278E-01
DAV:  27    -0.425346529176E+03   -0.47965E-05   -0.41348E-05  8360   0.375E-02
   1 F= -.42534653E+03 E0= -.42534581E+03  d E =-.142953E-02  mag=    12.0005
  in kB      46.43234    47.07979    47.55737     0.00000     0.00000    -0.05620
  external pressure =       47.02 kB  Pullay stress =        0.00 kB

P1 at 5 GPa, as DFT relaxed it:
P1; a 5.914, b 8.956, c 9.320, α 118.6, β 91.8, γ 107.4
Ba 0.560 0.078 0.352
Ba 0.004 0.976 0.015
Ba 0.306 0.544 0.195
Ba 0.728 0.451 0.852
Ba 0.057 0.144 0.683
Eu 0.452 0.914 0.684
Eu 0.801 0.609 0.518
Se 0.946 0.812 0.281
Se 0.335 0.673 0.834
Se 0.628 0.252 0.088
Se 0.168 0.381 0.450
O 0.121 0.757 0.132
O 0.458 0.895 0.992
O 0.663 0.819 0.489
O 0.691 0.761 0.151
O 0.201 0.597 0.487
O 0.596 0.672 0.754
O 0.780 0.481 0.194
O 0.074 0.880 0.718
O 0.959 0.262 0.268
O 0.302 0.513 0.889
O 0.418 0.361 0.351
O 0.851 0.406 0.581
O 0.464 0.122 0.628
O 0.055 0.043 0.366
O 0.382 0.239 0.974
O 0.794 0.183 0.932
Ba has 7 to 10 O at 2.52–3.11 Å (uncounted ones from 3.04); Eu has 5 or 7 O at 2.15–2.65 Å; Se has 3 O at 1.70–1.78 Å.

VASP's OSZICAR for P1 at 5 GPa, and the stress from its OUTCAR, to which the script adds a correction for the finite basis (the Pulay stress):
       N       E                     dE             d eps       ncg     rms          rms(c)
DAV:   1    -0.424078368959E+03   -0.42408E+03   -0.61049E-04 16455   0.576E-02    0.416E-02
DAV:   2    -0.424078375172E+03   -0.62127E-05   -0.68117E-05 13206   0.380E-02    0.324E-02
DAV:   3    -0.424078375714E+03   -0.54173E-06   -0.56471E-06  9066   0.195E-02    0.283E-02
DAV:   4    -0.424078376615E+03   -0.90146E-06   -0.33660E-06  8472   0.169E-02    0.237E-02
DAV:   5    -0.424078377410E+03   -0.79452E-06   -0.23052E-06  7464   0.152E-02
   1 F= -.42407838E+03 E0= -.42407838E+03  d E =-.376916E-11  mag=    12.0000
  in kB      47.17312    47.09749    47.32472     0.05227    -0.02798    -0.16050
  external pressure =       47.20 kB  Pullay stress =        0.00 kB

BaEu2O4 at 5 GPa, as DFT relaxed it:
Pnma; a 10.190, b 3.515, c 12.093, α 90.0, β 90.0, γ 90.0
Ba 4c 0.752 0.750 0.352
Eu 4c 0.574 0.750 0.612
Eu 4c 0.083 0.750 0.389
O 4c 0.788 0.750 0.674
O 4c 0.874 0.750 0.989
O 4c 0.987 0.750 0.217
O 4c 0.566 0.750 0.922
Ba has 8 O at 2.69–2.90 Å; Eu has 6 O at 2.25–2.38 Å.

VASP's OSZICAR for BaEu2O4 at 5 GPa, and the stress from its OUTCAR, to which the script adds a correction for the finite basis (the Pulay stress):
DAV:   8    -0.609643603577E+03   -0.10458E+02   -0.53178E+01 22390   0.488E+01    0.144E+02
DAV:   9    -0.609656556539E+03   -0.12953E-01   -0.12142E+01 21710   0.137E+01    0.154E+02
DAV:  10    -0.611150932501E+03   -0.14944E+01   -0.17863E+00 25210   0.720E+00    0.166E+02
DAV:  11    -0.602489764885E+03    0.86612E+01   -0.14749E+01 22670   0.319E+01    0.983E+01
DAV:  12    -0.599683841378E+03    0.28059E+01   -0.77564E+00 21390   0.270E+01    0.925E+01
DAV:  13    -0.604153864718E+03   -0.44700E+01   -0.91093E+00 24300   0.321E+01    0.105E+02
DAV:  14    -0.610621512303E+03   -0.64676E+01   -0.68325E+00 23310   0.152E+01    0.129E+02
DAV:  15    -0.604372175826E+03    0.62493E+01   -0.27621E+01 23170   0.347E+01    0.114E+02
DAV:  16    -0.601356445132E+03    0.30157E+01   -0.44495E+00 21275   0.203E+01    0.101E+02
DAV:  17    -0.601321390454E+03    0.35055E-01   -0.21780E+00 22030   0.630E+00    0.937E+01
DAV:  18    -0.601299170869E+03    0.22220E-01   -0.57472E-01 24240   0.571E+00    0.934E+01
DAV:  19    -0.601438178026E+03   -0.13901E+00   -0.26739E-01 26190   0.328E+00    0.849E+01
DAV:  20    -0.601353226629E+03    0.84951E-01   -0.10387E-01 24800   0.223E+00    0.785E+01
DAV:  21    -0.601240010661E+03    0.11322E+00   -0.18697E-01 23740   0.647E+00    0.497E+01
DAV:  22    -0.601259452205E+03   -0.19442E-01   -0.19496E-01 26130   0.326E+00    0.488E+01
DAV:  23    -0.601246787557E+03    0.12665E-01   -0.57371E-02 22430   0.253E+00    0.364E+01
DAV:  24    -0.601126718272E+03    0.12007E+00   -0.12720E-01 21440   0.557E+00    0.979E+00
DAV:  25    -0.601141343237E+03   -0.14625E-01   -0.94084E-02 22030   0.205E+00    0.646E+00
DAV:  26    -0.601154885755E+03   -0.13543E-01   -0.25294E-02 23280   0.153E+00    0.912E+00
DAV:  27    -0.601158067663E+03   -0.31819E-02   -0.23065E-02 23100   0.122E+00    0.838E+00
DAV:  28    -0.601155360073E+03    0.27076E-02   -0.24211E-02 23030   0.172E+00    0.297E+00
DAV:  29    -0.601155139673E+03    0.22040E-03   -0.17657E-02 24500   0.106E+00    0.277E+00
DAV:  30    -0.601155625379E+03   -0.48571E-03   -0.10245E-02 24210   0.581E-01    0.213E+00
DAV:  31    -0.601156231425E+03   -0.60605E-03   -0.43237E-03 22830   0.300E-01    0.305E+00
DAV:  32    -0.601153421526E+03    0.28099E-02   -0.29533E-03 24640   0.115E+00    0.158E+00
DAV:  33    -0.601152461029E+03    0.96050E-03   -0.66864E-03 25190   0.111E+00    0.176E+00
DAV:  34    -0.601153167288E+03   -0.70626E-03   -0.58767E-03 24980   0.378E-01    0.942E-01
DAV:  35    -0.601152969278E+03    0.19801E-03   -0.96577E-04 23320   0.509E-01    0.118E+00
DAV:  36    -0.601153840924E+03   -0.87165E-03   -0.19572E-03 25490   0.484E-01    0.521E-01
DAV:  37    -0.601154347895E+03   -0.50697E-03   -0.14896E-03 21990   0.216E-01    0.685E-01
DAV:  38    -0.601154405907E+03   -0.58012E-04   -0.27119E-04 22620   0.130E-01    0.777E-01
DAV:  39    -0.601154844683E+03   -0.43878E-03   -0.31599E-04 25740   0.294E-01    0.593E-01
DAV:  40    -0.601155481696E+03   -0.63701E-03   -0.40570E-04 26110   0.186E-01    0.702E-01
DAV:  41    -0.601155982983E+03   -0.50129E-03   -0.17754E-04 22090   0.184E-01    0.570E-01
DAV:  42    -0.601156710865E+03   -0.72788E-03   -0.16721E-04 23740   0.176E-01    0.322E-01
DAV:  43    -0.601157108676E+03   -0.39781E-03   -0.14934E-04 22490   0.169E-01    0.364E-01
DAV:  44    -0.601157452238E+03   -0.34356E-03   -0.17204E-04 24970   0.168E-01    0.332E-01
DAV:  45    -0.601158008739E+03   -0.55650E-03   -0.18476E-04 24700   0.184E-01    0.339E-01
DAV:  46    -0.601158687028E+03   -0.67829E-03   -0.16669E-04 23380   0.238E-01    0.432E-01
DAV:  47    -0.601159620182E+03   -0.93315E-03   -0.36196E-04 23860   0.341E-01    0.428E-01
DAV:  48    -0.601160315123E+03   -0.69494E-03   -0.44096E-04 23360   0.268E-01    0.236E-01
DAV:  49    -0.601160814713E+03   -0.49959E-03   -0.17001E-04 23420   0.215E-01    0.304E-01
DAV:  50    -0.601161709843E+03   -0.89513E-03   -0.84000E-04 23240   0.605E-01    0.346E-01
DAV:  51    -0.601162022860E+03   -0.31302E-03   -0.69809E-04 22270   0.173E-01    0.405E-01
DAV:  52    -0.601162126628E+03   -0.10377E-03   -0.53317E-05 19810   0.852E-02    0.365E-01
DAV:  53    -0.601162180196E+03   -0.53567E-04   -0.42520E-05 17400   0.171E-01    0.322E-01
DAV:  54    -0.601162325604E+03   -0.14541E-03   -0.22336E-04 24710   0.179E-01    0.235E-01
DAV:  55    -0.601162411842E+03   -0.86238E-04   -0.96244E-05 20230   0.129E-01    0.226E-01
DAV:  56    -0.601162469814E+03   -0.57972E-04   -0.39461E-05 17290   0.832E-02    0.198E-01
DAV:  57    -0.601162535298E+03   -0.65484E-04   -0.33836E-05 16290   0.124E-01    0.168E-01
DAV:  58    -0.601162598543E+03   -0.63245E-04   -0.91339E-05 20040   0.904E-02    0.151E-01
DAV:  59    -0.601162647222E+03   -0.48678E-04   -0.28435E-05 15860   0.861E-02    0.131E-01
DAV:  60    -0.601162697247E+03   -0.50025E-04   -0.52843E-05 17940   0.107E-01    0.970E-02
DAV:  61    -0.601162735022E+03   -0.37775E-04   -0.52288E-05 18980   0.101E-01    0.724E-02
DAV:  62    -0.601162759909E+03   -0.24887E-04   -0.43649E-05 15030   0.550E-02    0.537E-02
DAV:  63    -0.601162772484E+03   -0.12575E-04   -0.95516E-06 10390   0.478E-02    0.464E-02
DAV:  64    -0.601162785597E+03   -0.13113E-04   -0.14008E-05 11590   0.609E-02    0.389E-02
DAV:  65    -0.601162797488E+03   -0.11891E-04   -0.28648E-05 12530   0.326E-02    0.225E-02
DAV:  66    -0.601162804592E+03   -0.71044E-05   -0.46927E-06  8500   0.463E-02
   1 F= -.60116280E+03 E0= -.60116274E+03  d E =-.128650E-03  mag=    48.0001
  in kB      45.03972    44.29123    44.09044     0.00000     0.00000     0.00000
  external pressure =       44.47 kB  Pullay stress =        0.00 kB

BaSeO3 at 5 GPa, as DFT relaxed it:
P21/m; a 4.598, b 5.501, c 6.518, α 90.0, β 106.0, γ 90.0
Ba 2e 0.838 0.750 0.209
Se 2e 0.433 0.250 0.345
O 4f 0.682 0.989 0.822
O 2e 0.188 0.750 0.626
Ba has 9 O at 2.69–2.97 Å; Se has 3 O at 1.69–1.70 Å.

VASP's OSZICAR for BaSeO3 at 5 GPa, and the stress from its OUTCAR, to which the script adds a correction for the finite basis (the Pulay stress):
       N       E                     dE             d eps       ncg     rms          rms(c)
DAV:   1    -0.138688057167E+03   -0.13869E+03   -0.26723E+00  4928   0.193E+01    0.179E+00
DAV:   2    -0.138644968849E+03    0.43088E-01   -0.21563E-01  5760   0.613E+00    0.733E-01
DAV:   3    -0.138645289592E+03   -0.32074E-03   -0.37558E-02  5048   0.131E+00    0.397E-01
DAV:   4    -0.138644586434E+03    0.70316E-03   -0.11511E-02  5976   0.103E+00    0.185E-01
DAV:   5    -0.138644165980E+03    0.42045E-03   -0.22576E-03  5200   0.554E-01    0.792E-02
DAV:   6    -0.138644204238E+03   -0.38258E-04   -0.69344E-04  5808   0.192E-01    0.502E-02
DAV:   7    -0.138644223607E+03   -0.19368E-04   -0.11100E-04  5544   0.123E-01    0.170E-02
DAV:   8    -0.138644216413E+03    0.71937E-05   -0.17830E-05  4720   0.563E-02    0.423E-03
DAV:   9    -0.138644215572E+03    0.84127E-06   -0.33699E-06  3104   0.178E-02
   1 F= -.13864422E+03 E0= -.13864422E+03  d E =-.712006E-27
  in kB      48.52602    48.36958    48.47441     0.00000     0.00000    -0.00008
  external pressure =       48.46 kB  Pullay stress =        0.00 kB

Further known sources of error: forms, sites, paths or phases that the search missed.
